# Carrier masses: KH2Pb2AuO4, polymorph S72

The nominal charges in KH2Pb2AuO4 are K +1, H +1, Pb +2, Au +1 and O -2.

Band edges (VASP, r²SCAN without spin–orbit coupling; interpolated by BoltzTraP2)
| State | Share that it stands for at 300 K | k-points | Valence top (eV) | Conduction bottom (eV) | Gap (eV) | Fit's miss at held-out points (meV) |
| --- | --- | --- | --- | --- | --- | --- |
| S72 | 1.00 | 338 | 2.227 | 4.365 | 2.137 | 3.3 |

Effective masses at 300 K and a net doping of 10¹⁷ per cm³, in mₑ (BoltzTraP2; the conductivity mass is the harmonic mean of three perpendicular axes; k and [u v w], a lattice direction within 8°, refer to the cell that was run, which may be oblique and unlike the conventional one, and directions in round brackets are Cartesian in its frame; ± is the largest change with a tenth of the k-points left out)
| State | Carriers | Edge's character in the run that relaxed the cell | Edge at k | Valleys there, with spin | Band's width (eV) | Conductivity mass | Lightest | Heaviest | Density-of-states mass |
| --- | --- | --- | --- | --- | --- | --- | --- | --- | --- |
| S72 | holes | O p 47%, Au d 29%, Pb s 13% | (0.012, −0.278, 0.306) | 4 | 0.35 | 2.27 ± 0.08 | 1.3 along [0 1 0] | over 30 along [0 0 1] | 4.9 |
| S72 | electrons | O p 30%, Pb p 23%, Au p 20%, Pb s 12% | (0.369, 0.472, −0.111) | 4 | 1.07 | 1.02 ± 0.02 | 0.45 along [1 0 0] | 11 along [0 0 1] | 2.8 |

The undoped crystal, with the gap for atoms at rest widened by 1.18 eV, as the dielectric-dependent hybrid of r²SCAN widens it
| State | T (K) | Gap (eV) | N_c (per cm³) | N_v (per cm³) | Carriers of each kind (per cm³) |
| --- | --- | --- | --- | --- | --- |
| S72 | 300 | 3.31 | 1.1×10²⁰ | 2.7×10²⁰ | 2.6×10⁻⁸ |
| S72 | 600 | 3.31 | 2.6×10²⁰ | 6.3×10²⁰ | 4.8×10⁶ |
| S72 | 900 | 3.31 | 4.0×10²⁰ | 1.1×10²¹ | 3.4×10¹¹ |

The doped crystal at 300 K with one time between collisions (none for a conductivity mass over 3, and no Hall factor across an axis with such a mass)
| State | Carriers | Hall factor at 10¹⁷, for a field along the lightest, middle and heaviest axes |
| --- | --- | --- |
| S72 | holes | none, none, 0.92 |
| S72 | electrons | none, none, 0.98 |

No mobility from the Boltzmann equation
For holes and electrons: It would need the static permittivity and the elastic constants of this cell from DFT.

Wall time and hardware
VASP, r²SCAN, the density and the bands at 338 k-points, with their fit; 20 atoms; 2479 s on 16 CPUs (AMD EPYC)
BoltzTraP2, four fits of the bands with their transport sums; 20 atoms; 19 s on 4 CPUs (AMD EPYC)
BoltzTraP2, one fit with the sums for the Hall factor; 20 atoms; 10 s on 16 CPUs (Intel Xeon @ 2.80GHz)
